# Charges and bonding: Ga2Sb5F21, polymorph S5

Calculated with VASP (r²SCAN+rVV10, r²SCAN and HSE06).

The nominal charges in Ga2Sb5F21 are Ga +3, Sb +3 and F -1.

Charges and bonding of Ga2Sb5F21 in polymorph S5
Structure: S5 (P1), 28 atoms
Method: Bader basins of the density in r²SCAN with rVV10, by critic2

Bader charges (e) and basin volumes (Å³), as each element's mean (± is the change with lighter settings and to HSE06, and at least 0.01)
Ga: +2.19 ± 0.02, nominal charge +3, volume 6.6
Sb: +2.26 ± 0.03, nominal charge +3, volume 19.1, sites from +2.25 to +2.28
F: -0.75 ± 0.01, nominal charge -1, volume 14.4, sites from -0.77 to -0.70
Nominal charges are assumed with the formula, for every polymorph alike, and need not be this structure's oxidation states

Hirshfeld charges (e), as each element's mean
Ga +0.51, Sb +0.69, F -0.21

Least density on the line between neighbours (e/Å³), as a mean, with their mean distance and the ELF there
Ga–F: 0.64 at 1.90 Å, ELF 0.16
Sb–F: 0.63 at 2.07 Å, ELF 0.25

Range of the smooth density's electrostatic energy at the nuclei, among each element's sites (eV; not core levels: no exchange, correlation or one-centre terms)
Ga 0.04, Sb 0.10, F 0.92

Wall time and hardware
Rough PBE steps, only to start the orbitals (for the charges), in VASP at 600 eV, 28 atoms of S5 (P1), 16 k-points, 150 bands: 221 s on 16 CPU cores (Intel(R) Xeon(R) Processor)
r²SCAN+rVV10, self-consistent (for the charges), in VASP at 600 eV, 28 atoms of S5 (P1), 16 k-points, 150 bands: 753 s on 16 CPU cores (Intel(R) Xeon(R) Processor)
r²SCAN+rVV10, ELF of converged orbitals (for the charges), in VASP at 600 eV, 28 atoms of S5 (P1), 16 k-points, 152 bands: 9 s on 16 CPU cores (Intel(R) Xeon(R) Processor)
Rough PBE steps, only to start the orbitals (for the charges' error bars), in VASP at 500 eV, 28 atoms of S5 (P1), 4 k-points, 150 bands: 25 s on 60 CPU cores (AMD EPYC)
r²SCAN, self-consistent (for the charges' error bars), in VASP at 500 eV, 28 atoms of S5 (P1), 4 k-points, 150 bands: 54 s on 60 CPU cores (AMD EPYC)
HSE06, self-consistent from converged r²SCAN orbitals (for the charges' error bars), in VASP at 500 eV, 28 atoms of S5 (P1), 4 k-points, 150 bands: 278 s on 60 CPU cores (AMD EPYC)
Bader basins in critic2, 28 atoms of S5 (P1), grid 80×128×200: 7.7 s with 16 CPU threads (Intel(R) Xeon(R) Processor)
Hirshfeld charges in critic2, 28 atoms of S5 (P1), grid 80×128×200: 13.0 s with 16 CPU threads (Intel(R) Xeon(R) Processor)
